# Phonons of RbPO3 in DFT: KRbTlP3O9

Calculated with VASP (r²SCAN+rVV10) and phonopy.

## The displacements

| Run | Atom | Displacement (Å) | Energy above the undisplaced cell (meV) | Restoring force over displacement (eV/Å²) | Electronic steps |
| --- | --- | --- | --- | --- | --- |
| 1 | O 1 | 0.0121 0.0159 0.0000 | 2.79 | 8.059 | 10 |
| 2 | O 1 | −0.0121 0.0159 −0.0000 | 10.39 | 44.209 | 11 |
| 3 | O 1 | 0.0023 0.0000 0.0199 | 2.69 | 7.314 | 11 |
| 4 | O 17 | 0.0121 0.0159 0.0000 | 2.64 | 7.088 | 11 |
| 5 | O 17 | −0.0121 0.0159 −0.0000 | 5.85 | 23.494 | 11 |
| 6 | O 17 | 0.0023 0.0000 0.0199 | 8.63 | 37.925 | 11 |
| 7 | O 33 | 0.0121 0.0159 0.0000 | 4.33 | 15.217 | 12 |
| 8 | O 33 | −0.0121 0.0159 −0.0000 | 8.06 | 35.255 | 11 |
| 9 | O 33 | 0.0023 0.0000 0.0199 | 5.97 | 24.172 | 11 |
| 10 | P 49 | 0.0121 0.0159 0.0000 | 9.94 | 44.311 | 11 |
| 11 | P 49 | −0.0121 0.0159 −0.0000 | 17.36 | 81.586 | 12 |
| 12 | P 49 | 0.0023 0.0000 0.0199 | 13.64 | 62.527 | 11 |
| 13 | Rb 65 | 0.0121 0.0159 0.0000 | 1.76 | 2.562 | 10 |
| 14 | Rb 65 | −0.0121 0.0159 −0.0000 | 1.74 | 2.472 | 10 |
| 15 | Rb 65 | 0.0023 0.0000 0.0199 | 1.87 | 2.674 | 10 |
| 16 | O 1 | −0.0121 −0.0159 −0.0000 | 2.95 | 8.317 | 11 |
| 17 | O 1 | 0.0121 −0.0159 0.0000 | 10.67 | 48.807 | 11 |
| 18 | O 1 | −0.0023 0.0000 −0.0199 | 2.72 | 7.396 | 12 |
| 19 | O 17 | −0.0121 −0.0159 −0.0000 | 2.70 | 7.222 | 10 |
| 20 | O 17 | 0.0121 −0.0159 0.0000 | 5.87 | 22.807 | 12 |
| 21 | O 17 | −0.0023 0.0000 −0.0199 | 8.46 | 35.167 | 11 |
| 22 | O 33 | −0.0121 −0.0159 −0.0000 | 4.27 | 15.460 | 11 |
| 23 | O 33 | 0.0121 −0.0159 0.0000 | 8.00 | 32.801 | 11 |
| 24 | O 33 | −0.0023 0.0000 −0.0199 | 5.96 | 23.093 | 12 |
| 25 | P 49 | −0.0121 −0.0159 −0.0000 | 9.67 | 41.403 | 11 |
| 26 | P 49 | 0.0121 −0.0159 0.0000 | 17.00 | 77.965 | 11 |
| 27 | P 49 | −0.0023 0.0000 −0.0199 | 14.11 | 63.878 | 11 |
| 28 | Rb 65 | −0.0121 −0.0159 −0.0000 | 1.72 | 2.495 | 10 |
| 29 | Rb 65 | 0.0121 −0.0159 0.0000 | 1.72 | 2.489 | 10 |
| 30 | Rb 65 | −0.0023 0.0000 −0.0199 | 1.68 | 2.693 | 10 |

## The run that the report quotes

```
DAV:   5    -0.871207843628E+03    0.79023E-02   -0.66310E-02  1040   0.888E-01    0.244E+01
DAV:   6    -0.871194896637E+03    0.12947E-01   -0.60144E-02  1104   0.615E-01    0.534E+00
DAV:   7    -0.871195086974E+03   -0.19034E-03   -0.37293E-03  1184   0.170E-01    0.292E+00
DAV:   8    -0.871194952546E+03    0.13443E-03   -0.14630E-03  1288   0.918E-02    0.634E-01
DAV:   9    -0.871194967689E+03   -0.15143E-04   -0.13740E-04  1160   0.352E-02    0.293E-01
DAV:  10    -0.871194953026E+03    0.14662E-04   -0.81050E-05  1144   0.280E-02    0.305E-02
DAV:  11    -0.871194955393E+03   -0.23665E-05   -0.67282E-06   600   0.990E-03
   1 F= -.87119496E+03 E0= -.87119496E+03  d E =-.404851E-27
```

```
  FREE ENERGIE OF THE ION-ELECTRON SYSTEM (eV)
  ---------------------------------------------------
  free  energy   TOTEN  =      -871.19495539 eV

  energy  without entropy=     -871.19495539  energy(sigma->0) =     -871.19495539
 POSITION                                       TOTAL-FORCE (eV/Angst)
 -----------------------------------------------------------------------------------
      3.27379      6.92102      2.11769        -0.079688      0.027604     -0.133015
     -3.13441     11.11513      2.10059         0.006161     -0.003477     -0.010141
     -3.13441      6.92102      2.10059         0.010450     -0.004503     -0.003278
      3.27379     11.11513      2.11769         0.007292     -0.000764     -0.005359
      0.60907      4.82397      3.87291        -0.011116     -0.002432     -0.002798
      0.60907      0.62986      3.87291        -0.001629      0.005247      0.002423
      0.60907     13.21219      3.87291         0.024377     -0.016233      0.002226
      0.60907      9.01808      3.87291        -0.009136     -0.005195     -0.002464
      4.49193      5.66131      9.86352        -0.002164      0.001989      0.008868
     -1.91628      9.85542      9.84642        -0.008549      0.003840      0.001793
     -1.91628      5.66131      9.84642        -0.012419      0.004135      0.002542
      4.49193      9.85542      9.86352        -0.008338      0.000991      0.002939
      0.74845     16.14658      8.09120         0.009539      0.002706      0.006396
      0.74845     11.95247      8.09120         0.010697      0.003201      0.005832
      0.74845      7.75836      8.09120         0.010847      0.002684      0.002887
      0.74845      3.56425      8.09120         0.009827      0.003047      0.003353
     -1.26079     13.99447      0.91588         0.244952     -0.311138     -0.686913
     -1.26079      9.80036      0.91588        -0.001601      0.000125     -0.003025
     -1.26079      5.60625      0.91588        -0.000052      0.001141      0.002405
      5.14742      9.80036      0.93298        -0.003180     -0.000363     -0.004286
      5.14364      7.70331      5.07472         0.005191      0.017700      0.006645
     -1.26456     11.89742      5.05762         0.008765     -0.019730      0.014767
     -1.26456      7.70331      5.05762         0.002793      0.001592     -0.006236
     -1.26456      3.50920      5.05762         0.002436      0.003939     -0.006387
      2.61830      6.97608     11.04823         0.006076     -0.003034     -0.002024
      2.61830      2.78197     11.04823         0.002524     -0.000971     -0.004469
     -3.78990      6.97608     11.03113        -0.005701     -0.003338      0.000397
      2.61830     11.17019     11.04823         0.000351     -0.000667     -0.003521
      2.62207      4.87902      6.90649        -0.004617     -0.003271      0.012827
     -3.78613      9.07313      6.88939        -0.002995     -0.004168      0.011466
      2.62207     13.26724      6.90649        -0.002173     -0.003317      0.012066
      2.62207      9.07313      6.90649        -0.003317     -0.003220      0.011465
      3.21525      7.35635      8.59431        -0.005388     -0.001529      0.011415
      3.21525      3.16224      8.59431        -0.007128      0.000607      0.009170
     -3.19296      7.35635      8.57721        -0.007431     -0.000292      0.010699
      3.21525     11.55046      8.59431        -0.007087      0.000985      0.009195
      2.02512      5.25930      9.36041         0.011777      0.006525      0.001008
     -4.38308      9.45341      9.34331         0.007610      0.002971     -0.001246
      2.02512     13.64752      9.36041         0.006971      0.005588      0.001306
      2.02512      9.45341      9.36041         0.009346      0.004680     -0.000963
     -1.85773     13.61420      3.36980         0.029287      0.103330     -0.247053
     -1.85773      9.42009      3.36980         0.007703     -0.005705     -0.007450
     -1.85773      5.22598      3.36980         0.007649     -0.001083     -0.007939
      4.55047      9.42009      3.38690        -0.002946      0.016797     -0.014799
      5.74059      7.32303      2.62080        -0.087301     -0.075009     -0.122701
     -0.66761     11.51714      2.60370        -0.003080     -0.036136     -0.024835
     -0.66761      7.32303      2.60370        -0.007601     -0.005211      0.001808
     -0.66761      3.12892      2.60370        -0.007979     -0.001735      0.001145
      4.60671      6.26810      2.12850        -0.037373      0.245558      1.296449
     -1.79924     10.46221      2.13127         0.012267      0.014594      0.026461
     -1.79924      6.26810      2.13127        -0.001584      0.005019      0.013928
      4.60897     10.46221      2.14837         0.001386     -0.003952      0.027808
      5.68209      8.36515      3.85934        -0.022703     -0.075317     -0.049789
     -0.72611     12.55926      3.84224        -0.091959      0.122439     -0.041069
     -0.72611      8.36515      3.84224        -0.001416      0.009556     -0.003172
     -0.72611      4.17104      3.84224         0.001128      0.001841     -0.003461
      3.15675      6.31423      9.83284        -0.012195     -0.001391     -0.018617
     -3.25146     10.50834      9.81574        -0.000753     -0.002504     -0.011410
     -3.25146      6.31423      9.81574         0.005621     -0.005616     -0.018909
      3.15675     10.50834      9.83284        -0.001414     -0.004208     -0.013710
      2.08362      4.21718      8.12188        -0.000353     -0.003585     -0.005402
     -4.32458      8.41129      8.10478         0.000038     -0.000807     -0.003456
      2.08362     12.60540      8.12188        -0.000770     -0.005261     -0.005363
      2.08362      8.41129      8.12188        -0.002217     -0.002100     -0.003217
      1.55817      4.79642      1.09243        -0.012730     -0.008381     -0.000519
     -4.85004      8.99053      1.07533         0.000052     -0.000291      0.001509
      1.55817     13.18464      1.09243         0.009760     -0.004136      0.004121
      1.55817      8.99053      1.09243        -0.004324      0.004252     -0.002974
      2.32469      6.89347      4.89818         0.013558     -0.005996     -0.000604
      2.32469      2.69936      4.89818         0.003673      0.002220      0.002719
     -4.08351      6.89347      4.88107        -0.005341     -0.001719      0.002075
      2.32469     11.08758      4.89818        -0.002018      0.000718      0.003680
      6.20755      7.78591     10.88878         0.001365      0.017301     -0.015526
     -0.20066     11.98002     10.87168        -0.000388     -0.012564     -0.006542
     -0.20066      7.78591     10.87168        -0.000401      0.001046      0.005055
     -0.20066      3.59180     10.87168         0.000080      0.001256      0.004674
     -0.96718     14.07708      7.06594        -0.001044      0.000414     -0.015901
     -0.96718      9.88297      7.06594        -0.000255      0.002695     -0.008850
     -0.96718      5.68886      7.06594         0.000303      0.000708     -0.006836
      5.44103      9.88297      7.08304        -0.000001     -0.000697     -0.009294
 -----------------------------------------------------------------------------------
    total drift:                                0.000016      0.000007      0.000241
```

## Frequencies at the wave vectors that the supercell holds, in THz

(0.250, 0.500, 0.000): 1.42 1.42 1.76 1.76 2.07 2.07 2.25 2.25 2.44 2.44 2.70 2.70 3.08 3.08 3.30 3.30 3.60 3.60 4.06 4.06 4.90 4.90 5.64 5.64 7.36 7.36 8.32 8.32 9.60 9.60 10.43 10.43 11.93 11.93 12.70 12.70 14.71 14.71 15.12 15.12 16.83 16.83 17.77 17.77 19.94 19.94 23.28 23.28 26.88 26.88 29.22 29.22 32.87 32.87 34.05 34.05 37.84 37.84 38.76 38.76

(0.500, 0.000, 0.000): 1.45 1.45 1.88 1.88 2.01 2.01 2.59 2.59 2.79 2.79 2.91 2.91 3.40 3.40 3.45 3.45 3.66 3.66 3.91 3.91 5.09 5.09 5.33 5.33 8.66 8.66 8.91 8.91 10.19 10.19 10.23 10.23 11.02 11.02 11.17 11.17 14.57 14.57 14.86 14.86 17.59 17.59 17.64 17.64 21.65 21.65 21.72 21.72 28.20 28.20 28.51 28.51 33.26 33.26 33.33 33.33 38.13 38.13 38.24 38.24

Further known sources of error: the electrons' incomplete convergence.
